# Phonons of S372 in DFT: TiXeO3

Calculated with VASP (r²SCAN+rVV10) and phonopy.

## The displacements

| Run | Atom | Displacement (Å) | Energy above the undisplaced cell (meV) | Restoring force over displacement (eV/Å²) | Electronic steps |
| --- | --- | --- | --- | --- | --- |
| 1 | O 1 | 0.0155 −0.0126 0.0002 | 15.85 | 82.623 | 29 |
| 2 | O 1 | 0.0175 0.0096 −0.0000 | 1.91 | 9.947 | 28 |
| 3 | O 1 | −0.0007 −0.0021 0.0199 | 0.09 | 0.118 | 28 |
| 4 | O 4 | 0.0155 −0.0126 0.0002 | 0.23 | 1.299 | 28 |
| 5 | O 4 | 0.0175 0.0096 −0.0000 | 10.95 | 52.934 | 28 |
| 6 | O 4 | −0.0007 −0.0021 0.0199 | 4.72 | 24.621 | 28 |
| 7 | O 7 | 0.0155 −0.0126 0.0002 | 0.65 | 3.343 | 28 |
| 8 | O 7 | 0.0175 0.0096 −0.0000 | 3.94 | 19.700 | 28 |
| 9 | O 7 | −0.0007 −0.0021 0.0199 | 3.98 | 19.978 | 28 |
| 10 | O 10 | 0.0155 −0.0126 0.0002 | 4.62 | 23.140 | 28 |
| 11 | O 10 | 0.0175 0.0096 −0.0000 | 2.04 | 10.292 | 28 |
| 12 | O 10 | −0.0007 −0.0021 0.0199 | 2.23 | 10.958 | 28 |
| 13 | O 13 | 0.0155 −0.0126 0.0002 | 4.67 | 23.010 | 28 |
| 14 | O 13 | 0.0175 0.0096 −0.0000 | 2.05 | 10.271 | 28 |
| 15 | O 13 | −0.0007 −0.0021 0.0199 | 2.26 | 11.427 | 28 |
| 16 | O 16 | 0.0155 −0.0126 0.0002 | 0.65 | 3.284 | 28 |
| 17 | O 16 | 0.0175 0.0096 −0.0000 | 3.93 | 19.573 | 30 |
| 18 | O 16 | −0.0007 −0.0021 0.0199 | 3.86 | 19.240 | 28 |
| 19 | O 19 | 0.0155 −0.0126 0.0002 | 4.66 | 23.107 | 28 |
| 20 | O 19 | 0.0175 0.0096 −0.0000 | 2.04 | 10.276 | 28 |
| 21 | O 19 | −0.0007 −0.0021 0.0199 | 2.27 | 11.484 | 28 |
| 22 | O 22 | 0.0155 −0.0126 0.0002 | 0.65 | 3.287 | 28 |
| 23 | O 22 | 0.0175 0.0096 −0.0000 | 3.85 | 19.550 | 30 |
| 24 | O 22 | −0.0007 −0.0021 0.0199 | 3.88 | 19.237 | 28 |
| 25 | O 25 | 0.0155 −0.0126 0.0002 | 0.65 | 3.324 | 28 |
| 26 | O 25 | 0.0175 0.0096 −0.0000 | 3.95 | 19.549 | 28 |
| 27 | O 25 | −0.0007 −0.0021 0.0199 | 4.05 | 19.899 | 30 |
| 28 | O 28 | 0.0155 −0.0126 0.0002 | 4.61 | 23.099 | 28 |
| 29 | O 28 | 0.0175 0.0096 −0.0000 | 2.05 | 10.287 | 28 |
| 30 | O 28 | −0.0007 −0.0021 0.0199 | 2.19 | 10.975 | 28 |
| 31 | O 31 | 0.0155 −0.0126 0.0002 | 0.24 | 1.095 | 28 |
| 32 | O 31 | 0.0175 0.0096 −0.0000 | 11.43 | 58.955 | 28 |
| 33 | O 31 | −0.0007 −0.0021 0.0199 | 4.98 | 24.351 | 28 |
| 34 | O 34 | 0.0155 −0.0126 0.0002 | 14.83 | 71.196 | 28 |
| 35 | O 34 | 0.0175 0.0096 −0.0000 | 2.10 | 10.511 | 28 |
| 36 | O 34 | −0.0007 −0.0021 0.0199 | −0.01 | 0.267 | 28 |
| 37 | Ti 37 | 0.0155 −0.0126 0.0002 | 3.79 | 19.055 | 28 |
| 38 | Ti 37 | 0.0175 0.0096 −0.0000 | 6.15 | 30.762 | 28 |
| 39 | Ti 37 | −0.0007 −0.0021 0.0199 | 4.73 | 23.709 | 30 |
| 40 | Ti 40 | 0.0155 −0.0126 0.0002 | 3.75 | 18.970 | 28 |
| 41 | Ti 40 | 0.0175 0.0096 −0.0000 | 6.17 | 30.759 | 28 |
| 42 | Ti 40 | −0.0007 −0.0021 0.0199 | 4.76 | 23.726 | 28 |
| 43 | Ti 43 | 0.0155 −0.0126 0.0002 | 3.81 | 18.951 | 28 |
| 44 | Ti 43 | 0.0175 0.0096 −0.0000 | 6.15 | 30.850 | 28 |
| 45 | Ti 43 | −0.0007 −0.0021 0.0199 | 4.59 | 23.161 | 28 |
| 46 | Ti 46 | 0.0155 −0.0126 0.0002 | 3.77 | 18.956 | 28 |
| 47 | Ti 46 | 0.0175 0.0096 −0.0000 | 6.20 | 30.801 | 28 |
| 48 | Ti 46 | −0.0007 −0.0021 0.0199 | 4.54 | 23.094 | 28 |
| 49 | Xe 49 | 0.0155 −0.0126 0.0002 | −0.01 | 0.142 | 28 |
| 50 | Xe 49 | 0.0175 0.0096 −0.0000 | 0.10 | 0.461 | 28 |
| 51 | Xe 49 | −0.0007 −0.0021 0.0199 | 0.20 | 0.577 | 28 |
| 52 | Xe 52 | 0.0155 −0.0126 0.0002 | 0.01 | 0.046 | 28 |
| 53 | Xe 52 | 0.0175 0.0096 −0.0000 | 0.14 | 0.433 | 28 |
| 54 | Xe 52 | −0.0007 −0.0021 0.0199 | 0.08 | 0.496 | 28 |
| 55 | Xe 55 | 0.0155 −0.0126 0.0002 | 0.05 | 0.134 | 28 |
| 56 | Xe 55 | 0.0175 0.0096 −0.0000 | 0.07 | 0.440 | 28 |
| 57 | Xe 55 | −0.0007 −0.0021 0.0199 | 0.11 | 0.452 | 28 |
| 58 | Xe 58 | 0.0155 −0.0126 0.0002 | 0.09 | 0.288 | 28 |
| 59 | Xe 58 | 0.0175 0.0096 −0.0000 | 0.10 | 0.345 | 28 |
| 60 | Xe 58 | −0.0007 −0.0021 0.0199 | 0.14 | 0.777 | 28 |
| 61 | O 1 | −0.0155 0.0126 −0.0002 | 14.83 | 71.212 | 28 |
| 62 | O 1 | −0.0175 −0.0096 0.0000 | 2.16 | 10.499 | 28 |
| 63 | O 1 | 0.0007 0.0021 −0.0199 | −0.03 | 0.245 | 28 |
| 64 | O 4 | −0.0155 0.0126 −0.0002 | 0.24 | 0.933 | 28 |
| 65 | O 4 | −0.0175 −0.0096 0.0000 | 11.46 | 59.060 | 30 |
| 66 | O 4 | 0.0007 0.0021 −0.0199 | 5.03 | 24.015 | 28 |
| 67 | O 7 | −0.0155 0.0126 −0.0002 | 0.68 | 3.370 | 28 |
| 68 | O 7 | −0.0175 −0.0096 0.0000 | 3.94 | 19.749 | 28 |
| 69 | O 7 | 0.0007 0.0021 −0.0199 | 3.90 | 19.366 | 28 |
| 70 | O 10 | −0.0155 0.0126 −0.0002 | 4.62 | 23.073 | 28 |
| 71 | O 10 | −0.0175 −0.0096 0.0000 | 2.08 | 10.292 | 28 |
| 72 | O 10 | 0.0007 0.0021 −0.0199 | 2.26 | 11.525 | 28 |
| 73 | O 13 | −0.0155 0.0126 −0.0002 | 4.54 | 23.063 | 28 |
| 74 | O 13 | −0.0175 −0.0096 0.0000 | 2.07 | 10.301 | 28 |
| 75 | O 13 | 0.0007 0.0021 −0.0199 | 2.20 | 10.898 | 28 |
| 76 | O 16 | −0.0155 0.0126 −0.0002 | 0.65 | 3.248 | 28 |
| 77 | O 16 | −0.0175 −0.0096 0.0000 | 3.90 | 19.538 | 28 |
| 78 | O 16 | 0.0007 0.0021 −0.0199 | 3.93 | 19.706 | 28 |
| 79 | O 19 | −0.0155 0.0126 −0.0002 | 4.59 | 23.169 | 28 |
| 80 | O 19 | −0.0175 −0.0096 0.0000 | 2.08 | 10.334 | 28 |
| 81 | O 19 | 0.0007 0.0021 −0.0199 | 2.20 | 10.935 | 28 |
| 82 | O 22 | −0.0155 0.0126 −0.0002 | 0.65 | 3.251 | 28 |
| 83 | O 22 | −0.0175 −0.0096 0.0000 | 3.96 | 19.514 | 28 |
| 84 | O 22 | 0.0007 0.0021 −0.0199 | 3.91 | 19.738 | 28 |
| 85 | O 25 | −0.0155 0.0126 −0.0002 | 0.70 | 3.413 | 28 |
| 86 | O 25 | −0.0175 −0.0096 0.0000 | 3.88 | 19.602 | 28 |
| 87 | O 25 | 0.0007 0.0021 −0.0199 | 3.78 | 19.308 | 28 |
| 88 | O 28 | −0.0155 0.0126 −0.0002 | 4.61 | 23.031 | 28 |
| 89 | O 28 | −0.0175 −0.0096 0.0000 | 2.06 | 10.287 | 28 |
| 90 | O 28 | 0.0007 0.0021 −0.0199 | 2.30 | 11.542 | 28 |
| 91 | O 31 | −0.0155 0.0126 −0.0002 | 0.30 | 1.508 | 29 |
| 92 | O 31 | −0.0175 −0.0096 0.0000 | 10.94 | 52.799 | 28 |
| 93 | O 31 | 0.0007 0.0021 −0.0199 | 4.92 | 24.905 | 28 |
| 94 | O 34 | −0.0155 0.0126 −0.0002 | 15.84 | 82.644 | 29 |
| 95 | O 34 | −0.0175 −0.0096 0.0000 | 1.98 | 9.971 | 28 |
| 96 | O 34 | 0.0007 0.0021 −0.0199 | 0.08 | 0.111 | 28 |
| 97 | Ti 37 | −0.0155 0.0126 −0.0002 | 3.82 | 19.039 | 28 |
| 98 | Ti 37 | −0.0175 −0.0096 0.0000 | 6.15 | 30.744 | 28 |
| 99 | Ti 37 | 0.0007 0.0021 −0.0199 | 4.63 | 23.120 | 28 |
| 100 | Ti 40 | −0.0155 0.0126 −0.0002 | 3.83 | 18.978 | 28 |
| 101 | Ti 40 | −0.0175 −0.0096 0.0000 | 6.12 | 30.745 | 28 |
| 102 | Ti 40 | 0.0007 0.0021 −0.0199 | 4.60 | 23.115 | 28 |
| 103 | Ti 43 | −0.0155 0.0126 −0.0002 | 3.76 | 18.962 | 28 |
| 104 | Ti 43 | −0.0175 −0.0096 0.0000 | 6.20 | 30.898 | 28 |
| 105 | Ti 43 | 0.0007 0.0021 −0.0199 | 4.79 | 23.719 | 30 |
| 106 | Ti 46 | −0.0155 0.0126 −0.0002 | 3.81 | 18.989 | 28 |
| 107 | Ti 46 | −0.0175 −0.0096 0.0000 | 6.14 | 30.856 | 28 |
| 108 | Ti 46 | 0.0007 0.0021 −0.0199 | 4.81 | 23.680 | 28 |
| 109 | Xe 49 | −0.0155 0.0126 −0.0002 | 0.06 | 0.141 | 28 |
| 110 | Xe 49 | −0.0175 −0.0096 0.0000 | 0.08 | 0.467 | 28 |
| 111 | Xe 49 | 0.0007 0.0021 −0.0199 | 0.02 | 0.512 | 28 |
| 112 | Xe 52 | −0.0155 0.0126 −0.0002 | 0.01 | 0.047 | 28 |
| 113 | Xe 52 | −0.0175 −0.0096 0.0000 | 0.03 | 0.423 | 28 |
| 114 | Xe 52 | 0.0007 0.0021 −0.0199 | 0.10 | 0.453 | 28 |
| 115 | Xe 55 | −0.0155 0.0126 −0.0002 | 0.01 | 0.135 | 28 |
| 116 | Xe 55 | −0.0175 −0.0096 0.0000 | 0.11 | 0.442 | 28 |
| 117 | Xe 55 | 0.0007 0.0021 −0.0199 | 0.09 | 0.499 | 28 |
| 118 | Xe 58 | −0.0155 0.0126 −0.0002 | 0.02 | 0.308 | 28 |
| 119 | Xe 58 | −0.0175 −0.0096 0.0000 | 0.03 | 0.333 | 28 |
| 120 | Xe 58 | 0.0007 0.0021 −0.0199 | 0.15 | 0.702 | 28 |

## The run that the report quotes

```
DAV:  23    -0.786209198477E+03    0.33413E-03   -0.13611E-03  8296   0.126E-01    0.295E-02
DAV:  24    -0.786209181723E+03    0.16754E-04   -0.10180E-03  8384   0.938E-02    0.467E-02
DAV:  25    -0.786209128678E+03    0.53046E-04   -0.22642E-04  8392   0.755E-02    0.159E-02
DAV:  26    -0.786209119074E+03    0.96038E-05   -0.59823E-05  7336   0.373E-02    0.125E-02
DAV:  27    -0.786209119661E+03   -0.58724E-06   -0.61581E-05  6928   0.326E-02    0.113E-02
DAV:  28    -0.786209123659E+03   -0.39976E-05   -0.13782E-05  5864   0.165E-02    0.118E-02
DAV:  29    -0.786209122786E+03    0.87279E-06   -0.14939E-06  3720   0.143E-02
   1 F= -.78620912E+03 E0= -.78620912E+03  d E =-.197008E-20  mag=    12.0004
```

```
  FREE ENERGIE OF THE ION-ELECTRON SYSTEM (eV)
  ---------------------------------------------------
  free  energy   TOTEN  =      -786.20912279 eV

  energy  without entropy=     -786.20912279  energy(sigma->0) =     -786.20912279
 POSITION                                       TOTAL-FORCE (eV/Angst)
 -----------------------------------------------------------------------------------
      6.34315     -4.86403     18.06147        -1.253194      1.058686      0.046090
      5.35615     -0.20825     18.01393         0.009690     -0.007436     -0.004932
     10.11505     -0.20484     18.02759         0.008925     -0.008344     -0.004909
      7.15797     -2.24181      6.24204        -0.005220     -0.008298      0.009115
      6.17097      2.41397      6.19451        -0.005204     -0.008287      0.009106
      2.39907     -2.24522      6.22838        -0.005209     -0.008285      0.009098
      8.74717     -3.02826      8.73491         0.000176     -0.000769      0.000520
      7.76017      1.62752      8.68738         0.000106     -0.000860      0.000501
      3.98827     -3.03167      8.72125         0.000140     -0.000814      0.000526
      8.73692     -3.00074     11.36353         0.000879      0.000593     -0.001371
      7.74992      1.65504     11.31600         0.000795      0.000446     -0.001364
      3.97802     -3.00415     11.34987         0.000882      0.000498     -0.001655
      3.48655     -0.68711     10.32806        -0.001451      0.003322      0.002004
      8.24545     -0.68371     10.34172        -0.001490      0.003318      0.002045
     13.00435     -0.68030     10.35537        -0.001551      0.003331      0.002020
      3.47995     -0.66015     12.95839         0.000039     -0.000174     -0.001304
      8.23885     -0.65674     12.97205        -0.000115     -0.000754     -0.000492
      4.46695     -5.31593     13.00592        -0.000212     -0.001265     -0.001231
      6.36088     -3.01056     10.36041        -0.000600      0.002546      0.000071
      5.37388      1.64522     10.31288        -0.000606      0.002507      0.000084
     10.13278      1.64863     10.32654        -0.000602      0.002447      0.000061
      6.35249     -2.98654     12.98923         0.002570      0.002484     -0.000923
      5.36549      1.66924     12.94169         0.002071      0.002271     -0.000125
      1.59359     -2.98995     12.97557         0.001554      0.001992     -0.000963
      1.10908     -0.69895      8.68968        -0.000545     -0.002222     -0.004581
      5.86798     -0.69555      8.70333        -0.000521     -0.002201     -0.004474
     10.62689     -0.69214      8.71699        -0.000584     -0.002268     -0.004484
      1.10492     -0.67738     11.31901         0.000275      0.000111      0.000217
      5.86382     -0.67397     11.33267         0.000346      0.000130      0.000257
     10.62272     -0.67057     11.34632         0.000254      0.000063      0.000241
      6.38755     -2.97295      6.81663         0.005603      0.006800     -0.002401
      5.40055      1.68283      6.76909         0.005600      0.006800     -0.002390
     10.15945      1.68624      6.78275         0.005597      0.006805     -0.002394
      1.50479     -0.97862     17.96365         1.257406     -1.056777     -0.047718
      6.27924     -0.98780     17.97747        -0.006388      0.011282      0.002360
     11.03814     -0.98439     17.99113        -0.007001      0.010555      0.002373
      5.41257     -4.16067     11.97553         0.000217     -0.000304      0.000154
      4.42557      0.49511     11.92800         0.000201     -0.000963     -0.000218
      9.18447      0.49851     11.94166         0.000846     -0.000122     -0.000235
      7.29881     -1.83139     11.95871        -0.000005     -0.003281     -0.001949
     12.05771     -1.82798     11.97236         0.000606     -0.002561     -0.001967
      2.53990     -1.83480     11.94505         0.000611     -0.003111     -0.001453
      7.79779     -4.18027      9.76453         0.000035      0.001764      0.003097
      6.81079      0.47550      9.71700         0.000050      0.001786      0.003058
     11.56969      0.47891      9.73066         0.000126      0.001873      0.003171
      4.92636     -1.85481      9.73259        -0.000764     -0.002403      0.004587
      9.68526     -1.85141      9.74624        -0.000718     -0.002356      0.004496
      8.69826      2.80437      9.69871        -0.000683     -0.002301      0.004469
      8.67006     -2.87819     20.21133         0.000595     -0.001972     -0.004893
      7.68306      1.77759     20.16379         0.000175     -0.002458     -0.004902
      3.91116     -2.88160     20.19767        -0.000473     -0.001526     -0.004604
      7.53777     -2.86164      1.16055        -0.002042     -0.002217      0.000906
      6.55077      1.79414      1.11302        -0.001949     -0.002109      0.000607
     11.30967      1.79755      1.12668        -0.002132     -0.002339      0.000615
      4.68175     -0.53664      4.08350        -0.000181      0.001458     -0.000342
      9.44065     -0.53324      4.09716        -0.000163      0.001474     -0.000350
      8.45365      4.12254      4.04962        -0.000197      0.001437     -0.000346
      8.72163     -2.96028     15.82961        -0.001640      0.000760     -0.000810
      7.73462      1.69550     15.78208        -0.002198      0.000120     -0.000830
      3.96272     -2.96369     15.81595        -0.002731      0.001117     -0.001237
 -----------------------------------------------------------------------------------
    total drift:                               -0.004125      0.002604      0.023471
```

## Frequencies at the wave vectors that the supercell holds, in THz

(−0.333, −0.333, 0.000): 0.16 0.30 0.34 0.43 0.46 0.60 0.65 0.78 0.87 1.08 1.14 1.21 1.28 1.30 1.73 1.82 1.84 1.98 2.07 2.11 2.42 3.19 4.32 4.43 4.50 4.60 5.34 5.64 5.66 6.93 6.97 7.01 7.18 7.46 8.37 8.54 10.02 10.03 10.39 10.61 11.70 11.73 13.44 13.44 14.38 14.65 15.40 16.65 16.70 18.96 19.91 19.97 19.99 20.12 22.06 23.65 23.66 24.87 48.52 48.53

Further known sources of error: the phonons' missing dipole–dipole term.
